# Excerpts of the magnetic runs: Ta4Se3O19 (part 2 of 2)

These runs are our DFT code's, and start from VASP's structure. Unless another functional is named they are based on r²SCAN, with a Hubbard U where the polymorph has one.

The nominal charges in Ta4Se3O19 are Ta +5, Se +6 and O -2.

Our DFT code, HSE06, polymorph S28, a rival (uddu in 100/010/002), run in supercell 100/010/002
Crystal: 104 atoms, lattice volume = 1488.737 Å³
Magnetization: 0.0000 μB (428.0000 up, 428.0000 down)
Absolute magnetization: 8.3148 μB (∫|ρ↑−ρ↓|, with the PAW one-centre terms)
E sigma→0 (E₀):  -267671.507753 eV

That rival above the lowest order, polymorph S28. It is the closest among the orders that fit one supercell with the lowest, kept their moments before the hybrid and differ from it in the fitted pairs' alignments. The hybrid's difference is rounded to a hundredth of a meV
functional  meV a primitive cell
r²SCAN      0.003
HSE06       0.000
other orders that lie below that rival in r²SCAN and weren't run in HSE06: 1, the nearest within 0.002 meV of the lowest

No Monte Carlo for polymorph S28, as the fit doesn't determine the couplings: the orders' rms energy is under a tenth of a meV
range of the orders' energies, a spin, over k_B (K): 0.156

The lowest order after its own relaxation in r²SCAN+D4, polymorph S28
state         atoms  volume (Å³ an atom)  space group  E (eV)         gap (eV)  moments (μB)
lowest order  52     14.315               P1           -134032.48424  2.85      O |m| 0.00 to 0.57


Our DFT code, the lowest of the runs with spin–orbit coupling, polymorph S28. Fully relativistic potentials give this energy a zero of its own
Magnetization: |M| = 0.0001 μB,  M = (-0.0000, -0.0001, +0.0001) μB
E sigma→0 (E₀):  -133816.866321 eV

Our DFT code, high-frequency dielectric tensor by linear response in HSE06, polymorph S28, and the hybrid's share of exact exchange
  3.726   -0.004    0.014
 -0.004    3.553    0.010
  0.014    0.010    3.435
3 / trace = 3 / 10.715 = 0.28
Our DFT code warned that the k-mesh looks too coarse for this response.

On the structure relaxed in r2SCAN+EpsX+D4, polymorph S28 (52 atoms, P1, 14.08 Å³ an atom). The gaps are between the points of a coarse k-mesh, and so are upper limits
method and order                E (eV)         gap (eV)  net moment (μB)  moments (μB)
r2SCAN+EpsX+D4, lowest order    -133971.26587  6.038     0.0              O |m| 0.00 to 0.57
r2SCAN+EpsX+D4, parallel spins  -133971.26586  6.037     4.0              O |m| 0.00 to 0.57
HSE06+D4, lowest order          -133842.54817  4.172     2.0              O |m| 0.00 to 0.54
runs in which some moments turned over or changed size, to under a third, and which so ended in another state than they started in: the third row
runs in which an O₂ molecule lost its spin, a fault of convergence that leaves the energy too high and can make the gap far too small: the third row

The lowest order's own cell after that relaxation, and its moments over 0.3 μB, polymorph S28
a =   7.5011   0.0019   0.0003  (Å; length 7.501)
b =  -0.1190   9.7170  -0.0049  (Å; length 9.718)
c =  -0.0616  -0.4599  10.0451  (Å; length 10.056)
element  fractional position   moment (μB)
O        0.2229 0.8004 0.7105  +0.56
O        0.7403 0.3371 0.2613  -0.57
O        0.7402 0.2361 0.3226  -0.57
O        0.2167 0.7135 0.7884  +0.56

Starting structure, polymorph S3, as r²SCAN+rVV10 relaxed it
atoms  volume (Å³ an atom)
26     13.790

The state that goes on, after relaxation of the cell and atoms in r²SCAN+D4, polymorph S3
state    atoms  volume (Å³ an atom)  space group  E (eV)        gap (eV)  moments (μB)
start 1  26     13.861               P1           -67016.64457  3.05      O |m| 0.00 to 0.58

The primitive cell to which the supercells and wavevectors below refer, and its spins, polymorph S3
a =   7.1645   0.0097  -0.0037  (Å; length 7.165)
b =   3.3906   6.3985   0.0008  (Å; length 7.241)
c =   2.2754  -0.8522   7.8656  (Å; length 8.232)
element  fractional position   moment (μB)
O        0.1517 0.7561 0.4410  +0.58

Collinear spin orders in r²SCAN, polymorph S3, with each oxygen molecule as one spin at its centre: the lowest 14 of 20, each against parallel spins in its own supercell (rows of the matrix on the primitive cell)
supercell    spins  above parallel (meV a primitive cell)  gap (eV)
101/010/002  ud     -0.008                                 3.09
101/011/002  ud     -0.007                                 3.10
101/010/003  uud    -0.005                                 3.07
102/012/003  uud    -0.005                                 3.07
102/010/003  uud    -0.005                                 3.08
101/011/003  uud    -0.005                                 3.07
101/012/003  uud    -0.005                                 3.08
102/011/003  uud    -0.004                                 3.07
100/010/002  ud     -0.004                                 3.06
100/011/002  ud     -0.004                                 3.10
200/010/001  ud     -0.003                                 3.09
100/010/003  uud    -0.003                                 3.05
100/012/003  uud    -0.003                                 3.08
110/020/001  ud     -0.002                                 3.09

The order that is called the lowest from here on, polymorph S3
uu in 100/010/002
It lies 0.008 meV a primitive cell above ud in 101/010/002, and is taken because a near-tie goes to the earlier supercell in a fixed list, and to parallel spins.

Heisenberg fit, E = −Σ J s·s′ over pairs of unit spins within 11.46 Å, polymorph S3: 20 orders, rms energy 0.004 meV, rms miss of an order that is left out 0.000 meV
pair  distance (Å)  pairs a cell  J (meV)  error (meV)
O–O   7.16–7.16     1             -0.002   0.000
O–O   7.24–7.24     1             0.000    0.000
O–O   7.42–7.42     1             -0.000   0.000
O–O   8.23–8.23     1             -0.002   0.000
O–O   9.30–9.30     1             -0.000   0.000
O–O   9.74–9.74     1             -0.000   0.000
O–O   10.75–10.76   1             0.000    0.000
O–O   11.17–11.17   1             -0.000   0.000

Our DFT code, HSE06, polymorph S3, the lowest order, run in supercell 100/010/002
Crystal: 52 atoms, lattice volume = 720.771 Å³
Magnetization: 4.0000 μB (216.0000 up, 212.0000 down)
Absolute magnetization: 4.1615 μB (∫|ρ↑−ρ↓|, with the PAW one-centre terms)
E sigma→0 (E₀):  -133836.200728 eV

Our DFT code, HSE06, polymorph S3, a rival (ud in 100/010/002), run in supercell 100/010/002
Crystal: 52 atoms, lattice volume = 720.771 Å³
Magnetization: 0.0000 μB (214.0000 up, 214.0000 down)
Absolute magnetization: 4.1607 μB (∫|ρ↑−ρ↓|, with the PAW one-centre terms)
E sigma→0 (E₀):  -133836.200731 eV

That rival above the lowest order, polymorph S3. It is the closest among the orders that fit one supercell with the lowest, kept their moments before the hybrid and differ from it in the fitted pairs' alignments. The hybrid's difference is rounded to a hundredth of a meV
functional  meV a primitive cell
r²SCAN      -0.004
HSE06       -0.000
other orders that lie below that rival in r²SCAN and weren't run in HSE06: 8, the nearest within 0.004 meV of the lowest

No Monte Carlo for polymorph S3, as the fit doesn't determine the couplings: the orders' rms energy is under a tenth of a meV
range of the orders' energies, a spin, over k_B (K): 0.0957

The lowest order after its own relaxation in r²SCAN+D4, polymorph S3. A supercell has its own k-mesh, so this energy doesn't compare with the primitive cell's
state         atoms  volume (Å³ an atom)  space group  E (eV)         gap (eV)  moments (μB)
lowest order  52     13.861               P1           -134033.29019  3.06      O |m| 0.00 to 0.58


Our DFT code, the lowest of the runs with spin–orbit coupling, polymorph S3. Fully relativistic potentials give this energy a zero of its own
Magnetization: |M| = 3.9994 μB,  M = (-1.9384, -3.4955, -0.1400) μB
E sigma→0 (E₀):  -133817.557549 eV

Our DFT code, high-frequency dielectric tensor by linear response in HSE06, polymorph S3, and the hybrid's share of exact exchange
  3.665    0.040   -0.188
  0.040    3.584    0.025
 -0.188    0.025    3.868
3 / trace = 3 / 11.117 = 0.27
Our DFT code warned that the k-mesh looks too coarse for this response.

On the structure relaxed in r2SCAN+EpsX+D4, polymorph S3 (52 atoms, P1, 13.607 Å³ an atom). The gaps are between the points of a coarse k-mesh, and so are upper limits
method and order              E (eV)         gap (eV)  net moment (μB)  moments (μB)
r2SCAN+EpsX+D4, lowest order  -133974.26373  5.708     4.0              O |m| 0.00 to 0.58
HSE06+D4, lowest order        -133843.62546  4.411     4.0              O |m| 0.00 to 0.56

The lowest order's own cell after that relaxation, and its moments over 0.3 μB, polymorph S3
a =   7.1216   0.0132  -0.0003  (Å; length 7.122)
b =   3.3735   6.3601   0.0083  (Å; length 7.199)
c =  -2.5913  -1.6902  15.6347  (Å; length 15.938)
element  fractional position   moment (μB)
O        0.3673 0.7595 0.2243  +0.58
O        0.4458 0.7002 0.1589  +0.56
O        0.8673 0.7595 0.7243  +0.58
O        0.9458 0.7002 0.6589  +0.56

Starting structure, polymorph S38, as r²SCAN+rVV10 relaxed it
atoms  volume (Å³ an atom)
26     14.518

The state that goes on, after relaxation of the cell and atoms in r²SCAN+D4, polymorph S38
state    atoms  volume (Å³ an atom)  space group  E (eV)        gap (eV)  moments (μB)
start 1  26     14.665               P1           -67016.15892  3.106     O |m| 0.00 to 0.58

The primitive cell to which the supercells and wavevectors below refer, and its spins, polymorph S38
a =   5.3870   0.0088   0.0104  (Å; length 5.387)
b =   1.1044   8.3362   0.0088  (Å; length 8.409)
c =   2.3533   0.1528   8.4972  (Å; length 8.818)
element  fractional position   moment (μB)
O        0.4683 0.5451 0.5625  +0.58

Collinear spin orders in r²SCAN, polymorph S38, with each oxygen molecule as one spin at its centre: the lowest 14 of 14, each against parallel spins in its own supercell (rows of the matrix on the primitive cell)
supercell    spins  above parallel (meV a primitive cell)  gap (eV)
101/011/002  ud     -0.030                                 3.13
110/020/001  ud     -0.030                                 3.13
200/010/001  ud     -0.030                                 3.12
101/010/002  ud     -0.030                                 3.13
102/012/003  uud    -0.020                                 3.11
120/030/001  uud    -0.020                                 3.11
102/010/003  uud    -0.020                                 3.12
300/010/001  uud    -0.020                                 3.11
100/010/003  uud    0.000                                  3.11
100/010/002  ud     0.000                                  3.11
100/011/003  uud    0.000                                  3.11
100/011/002  ud     0.000                                  3.11
100/030/001  uud    0.000                                  3.11
100/020/001  ud     0.000                                  3.11

The order that is called the lowest from here on, polymorph S38
uu in 100/010/002
It lies 0.030 meV a primitive cell above ud in 101/011/002, and is taken because a near-tie goes to the earlier supercell in a fixed list, and to parallel spins.

Heisenberg fit, E = −Σ J s·s′ over pairs of unit spins within 9.37 Å, polymorph S38: 14 orders, rms energy 0.019 meV, rms miss of an order that is left out 0.000 meV
pair  distance (Å)  pairs a cell  J (meV)  error (meV)
O–O   5.39–5.39     1             -0.015   0.000
O–O   8.41–8.41     1             0.000    0.000
O–O   8.82–8.82     1             -0.000   0.000
O–O   9.01–9.01     1             0.000    0.000
O–O   9.36–9.36     1             0.000    0.000

Our DFT code, HSE06, polymorph S38, the lowest order, run in supercell 100/010/002
Crystal: 52 atoms, lattice volume = 762.600 Å³
Magnetization: 4.0000 μB (216.0000 up, 212.0000 down)
Absolute magnetization: 4.1574 μB (∫|ρ↑−ρ↓|, with the PAW one-centre terms)
E sigma→0 (E₀):  -133835.620126 eV

Our DFT code, HSE06, polymorph S38, a rival (ud in 100/010/002), run in supercell 100/010/002
Crystal: 52 atoms, lattice volume = 762.600 Å³
Magnetization: 0.0000 μB (214.0000 up, 214.0000 down)
Absolute magnetization: 4.1572 μB (∫|ρ↑−ρ↓|, with the PAW one-centre terms)
E sigma→0 (E₀):  -133835.620126 eV

That rival above the lowest order, polymorph S38. It is the closest among the orders that fit one supercell with the lowest, kept their moments before the hybrid and differ from it in the fitted pairs' alignments. The hybrid's difference is rounded to a hundredth of a meV
functional  meV a primitive cell
r²SCAN      0.000
HSE06       -0.000
other orders that lie below that rival in r²SCAN and weren't run in HSE06: 9, the nearest within 0.000 meV of the lowest

No Monte Carlo for polymorph S38, as the fit doesn't determine the couplings: the orders' rms energy is under a tenth of a meV
range of the orders' energies, a spin, over k_B (K): 0.349

The lowest order after its own relaxation in r²SCAN+D4, polymorph S38. A supercell has its own k-mesh, so this energy doesn't compare with the primitive cell's
state         atoms  volume (Å³ an atom)  space group  E (eV)         gap (eV)  moments (μB)
lowest order  52     14.665               P1           -134032.31838  3.106     O |m| 0.00 to 0.58


Our DFT code, the lowest of the runs with spin–orbit coupling, polymorph S38. Fully relativistic potentials give this energy a zero of its own
Magnetization: |M| = 3.9995 μB,  M = (-2.3898, +3.1090, +0.7865) μB
E sigma→0 (E₀):  -133816.767669 eV

Our DFT code, high-frequency dielectric tensor by linear response in HSE06, polymorph S38, and the hybrid's share of exact exchange
  3.700    0.018   -0.019
  0.018    3.001    0.097
 -0.019    0.097    3.625
3 / trace = 3 / 10.326 = 0.291
Our DFT code warned that the k-mesh looks too coarse for this response.

On the structure relaxed in r2SCAN+EpsX+D4, polymorph S38 (52 atoms, P1, 14.392 Å³ an atom). The gaps are between the points of a coarse k-mesh, and so are upper limits
method and order              E (eV)         gap (eV)  net moment (μB)  moments (μB)
r2SCAN+EpsX+D4, lowest order  -133968.65573  6.303     4.0              O |m| 0.00 to 0.58
HSE06+D4, lowest order        -133842.65977  4.735     4.0              O |m| 0.00 to 0.55

The lowest order's own cell after that relaxation, and its moments over 0.3 μB, polymorph S38
a =   5.3484  -0.0043   0.0075  (Å; length 5.348)
b =   1.0763   8.2927   0.0197  (Å; length 8.362)
c =  -0.6852   0.3207  16.8717  (Å; length 16.889)
element  fractional position   moment (μB)
O        0.7554 0.5427 0.2819  +0.58
O        0.5899 0.4670 0.2649  +0.56
O        0.2554 0.5427 0.7819  +0.58
O        0.0899 0.4670 0.7649  +0.56

Starting structure, polymorph S5, as r²SCAN+rVV10 relaxed it
atoms  volume (Å³ an atom)
52     13.598

The state that goes on, after relaxation of the cell and atoms in r²SCAN+D4, polymorph S5
state    atoms  volume (Å³ an atom)  space group  E (eV)         gap (eV)  moments (μB)
start 1  52     13.675               P1           -134033.06507  2.677     O |m| 0.00 to 0.60

The primitive cell to which the supercells and wavevectors below refer, and its spins, polymorph S5
a =   7.1871   0.0207  -0.0081  (Å; length 7.187)
b =   3.2121   8.8043  -0.0038  (Å; length 9.372)
c =   3.2512   3.2761  11.2457  (Å; length 12.156)
element  fractional position   moment (μB)
O        0.0834 0.1707 0.6373  +0.60
O        0.5594 0.6709 0.1453  +0.58

Collinear spin orders in r²SCAN, polymorph S5, with each oxygen molecule as one spin at its centre: the lowest 14 of 19, each against parallel spins in its own supercell (rows of the matrix on the primitive cell)
supercell    spins  above parallel (meV a primitive cell)  gap (eV)
101/010/002  uddu   -0.180                                 2.70
110/020/001  uddu   -0.180                                 2.71
100/010/001  ud     -0.178                                 2.70
100/011/002  uddu   -0.178                                 2.72
200/010/001  uddu   -0.143                                 2.71
101/011/002  uddu   -0.142                                 2.71
100/010/002  uddu   -0.138                                 2.68
100/020/001  uddu   -0.135                                 2.70
100/011/002  uuud   -0.089                                 2.69
100/010/002  uuud   -0.089                                 2.68
101/011/002  uuud   -0.089                                 2.69
101/010/002  uuud   -0.087                                 2.69
100/020/001  uudd   -0.044                                 2.71
101/011/002  uudd   -0.041                                 2.71

The order that is called the lowest from here on, polymorph S5
ud in 100/010/001
It lies 0.002 meV a primitive cell above uddu in 101/010/002, and is taken because a near-tie goes to the earlier supercell in a fixed list, and to parallel spins.

Heisenberg fit, E = −Σ J s·s′ over pairs of unit spins within 11.38 Å, polymorph S5: 19 orders, rms energy 0.113 meV, rms miss of an order that is left out 0.001 meV
pair  distance (Å)  pairs a cell  J (meV)         error (meV)
O–O   7.11–7.11     1             -0.069          0.000
O–O   7.16–7.16     1             -0.001          0.000
O–O   7.19–7.19     2             -0.000          0.000
O–O   7.30–7.30     1             0.001           0.000
O–O   7.34–7.34     1             -0.020          0.000
O–O   8.13–8.13     1             -0.001          0.000
O–O   8.38–8.38     1             0.001           0.000
O–O   9.37–9.37     2             -0.000          0.000
O–O   9.64–9.64     2             -0.000          0.000
O–O   10.69–10.69   1             0.000           0.000
O–O   10.74–10.74   1             not determined
O–O   10.96–10.96   1             not determined




Classical Monte Carlo on the fitted couplings, without anisotropy, polymorph S5. Those that aren't determined keep the damped fit's own values. The order parameter m is the root of the spins' share in their strongest wavevector, and the other columns are the largest cell's. χ is from the net moment's mean square with nothing subtracted, so in a cell with a net moment it grows with the cell
T (K)    m, 384 spins  m, 1152 spins  m, 3840 spins  C (k_B a spin)  χ (μB/T a spin)  net moment / saturation  wavevector
0.00962  0.890         0.873          0.877          1.05            0.238            0.001                    0.5 0.5 0
0.0128   0.847         0.823          0.851          1.14            0.249            0.002                    0.5 0.5 0
0.0169   0.816         0.784          0.772          1.33            0.301            0.002                    0.5 0.5 0
0.0225   0.755         0.669          0.668          1.06            0.295            0.002                    0.5 0.5 0
0.0298   0.659         0.616          0.484          1.14            0.309            0.003                    0.5 0.5 0
0.0396   0.494         0.338          0.230          0.97            0.273            0.003                    0.438 0.167 0.6
0.0525   0.344         0.262          0.160          0.98            0.265            0.003                    0.375 0.417 0.8
0.0697   0.295         0.209          0.124          1.05            0.274            0.004                    0.438 0.25 0.7

Peaks in that Monte Carlo, polymorph S5
spins  peak of m's variance (K)  maximum of smoothed C (K)  its height (k_B a spin)
384    0.04                      0.0369                     1.13
1152   0.02                      0.0278                     1.17
3840   0.03                      0.0147                     1.17
peak of m's variance for 8 sets of couplings drawn from the fit's errors, each cooled through half as many temperatures, 384 spins (K): 0.06, 0.05, 0.07, 0.04, 0.06, 0.05, 0.06, 0.04
their standard deviation (K): 0.01
m at the lowest temperature (0.00725 K), from the smallest cell to the largest: 0.927, 0.914, 0.899
the largest cell's strongest wavevector at the 21 temperatures below the peak: 0.5 0.5 0 at 21
its highest m there: 0.899

The lowest order after its own relaxation in r²SCAN+D4, polymorph S5
state         atoms  volume (Å³ an atom)  space group  E (eV)         gap (eV)  moments (μB)
lowest order  52     13.675               P1           -134033.06524  2.703     O |m| 0.00 to 0.60


Our DFT code, the lowest of the runs with spin–orbit coupling, polymorph S5. Fully relativistic potentials give this energy a zero of its own
Magnetization: |M| = 0.0001 μB,  M = (+0.0001, -0.0001, +0.0000) μB
E sigma→0 (E₀):  -133817.301004 eV



Our DFT code, high-frequency dielectric response in HSE06, polymorph S5
The run left the spins that it started with, so it sets no share of exact exchange, and the final method is HSE06+D4.

On the structure relaxed in HSE06+D4, polymorph S5 (52 atoms, P1, 13.625 Å³ an atom). The gaps are between the points of a coarse k-mesh, and so are upper limits
method and order        E (eV)        gap (eV)  net moment (μB)  moments (μB)
HSE06+D4, lowest order  -133840.2357  1.663     0.0              none
runs in which some moments turned over or changed size, to under a third, and which so ended in another state than they started in: that relaxation
runs in which an O₂ molecule lost its spin, a fault of convergence that leaves the energy too high and can make the gap far too small: that relaxation; the first row

Our DFT code, HSE06+D4, polymorph S5: the lowest order once more, with slower mixing and whole bands filled, since none of the final hybrid runs ended in it. It is on the structure that r²SCAN+D4 relaxed, at 500 eV and on a 2×2×1 k-mesh
Crystal: 52 atoms, lattice volume = 711.094 Å³
Magnetization: 0.0000 μB (214.0000 up, 214.0000 down)
Absolute magnetization: 4.1875 μB (∫|ρ↑−ρ↓|, with the PAW one-centre terms)
E sigma→0 (E₀):  -133843.285338 eV
gap on that mesh (eV): 4.091
element  moment in r²SCAN (μB)  in HSE06 (μB)
O        +0.60                  +0.60
O        +0.52                  +0.52
O        -0.58                  -0.58
O        -0.54                  -0.54
this energy is below that of the earlier row "HSE06+D4, lowest order", so that run had converged to an excited state, and isn't the hybrid's ground state

Our DFT code, polymorph S5: the final runs once more, on the same structure and k-mesh, started with large moments
method    seeded Σ|m| (μB)  largest site moment (μB)  net moment (μB)  gap (eV)  E (eV)        above the earlier run (meV a cell)
HSE06+D4  3.8               0.58                      4.00             4.171     -133843.3911  -3155
a run that keeps moments and lies lower shows that the earlier one without any was an excited state. The structure wasn't relaxed again
